# A search for the voltage window for F1-34: BaSrMo3PbO9

Its self-consistent runs, the preliminary ones and those for corrections included. Energies and band edges depend on the cutoff and k-points, and different programs and functionals share no zero
| Program | Functional | Cutoff (eV) | Cell | Å³/atom | k-points | Energy (eV) | Pressure (GPa) | Largest force (eV/Å) |
| --- | --- | --- | --- | --- | --- | --- | --- | --- |
| VASP | r2scan+rvv10 (spin) | 500 | Ba2Mo2O8 | 16.756 | 8 | −187.63380 |  | 0.0390 |
| VASP | r2scan+rvv10 | 600 | Ba2Mo2O8 | 16.477 | 5 | −187.66086 | −0.050 | 0.0133 |
| VASP | r2scan+rvv10 | 600 | Ba2Mo2O8 | 16.477 | 24 | −187.66140 | −0.041 | 0.0127 |
| VASP | r2scan+rvv10 (spin) | 500 | Sr4Mo20O32 | 11.743 | 6 | −919.89858 |  | 0.4016 |
| VASP | r2scan+rvv10 | 600 | Sr4Mo20O32 | 11.549 | 6 | −920.15971 | 0.028 | 0.0379 |
| VASP | r2scan+rvv10 | 600 | Sr4Mo20O32 | 11.549 | 22 | −920.16149 | 0.002 | 0.0405 |
| VASP | r2scan+rvv10 (spin) | 500 | Sr4Mo20O32 | 11.549 | 9 | −920.11505 |  | 0.0566 |
| VASP | r2scan+rvv10 | 500 | Sr4Mo20O32 | 11.549 | 9 | −920.11506 |  | 0.0590 |
| VASP | r2scan+rvv10 | 600 | Sr4Mo20O32 | 11.549 | 14 | −920.16128 | 0.003 | 0.0406 |
| VASP | r2scan+rvv10 (spin) | 500 | Sr2Mo2O8 | 14.609 | 14 | −172.21588 |  | 0.2178 |
| VASP | r2scan+rvv10 | 600 | Sr2Mo2O8 | 14.387 | 8 | −172.25520 | 0.133 | 0.0395 |
| VASP | r2scan+rvv10 | 600 | Sr2Mo2O8 | 14.387 | 44 | −172.25638 | 0.126 | 0.0397 |
| VASP | r2scan+rvv10 (spin) | 500 | Ba1Mo1O3 | 13.188 | 10 | −84.83557 |  | 0.0000 |
| VASP | r2scan+rvv10 (spin) | 600 | Ba1Mo1O3 | 13.086 | 10 | −84.77803 | 0.096 | 0.0000 |
| VASP | r2scan+rvv10 | 500 | Ba1Mo1O3 | 13.086 | 19 | −84.81414 |  | 0.0000 |
| VASP | r2scan+rvv10 (spin) | 500 | Ba1Mo1O3 | 13.086 | 19 | −84.81413 |  | 0.0000 |
| VASP | r2scan+rvv10 (spin) | 500 | Ba1Mo1O3 | 13.086 | 19 | −84.74367 |  | 0.0000 |
| VASP | r2scan+rvv10 (spin) | 500 | Ba2Mo2O6 | 13.086 | 11 | −169.71261 |  | 0.0000 |
| VASP | r2scan+rvv10 (spin) | 500 | Ba2Mo2O6 | 13.086 | 24 | −169.69037 |  | 0.0000 |
| VASP | r2scan+rvv10 (spin) | 500 | Ba2Mo2O6 | 13.086 | 24 | −169.80916 |  | 0.0000 |
| VASP | r2scan+rvv10 (spin) | 500 | Ba1Mo1O3 | 13.084 | 24 | −84.77354 |  | 0.0000 |
| VASP | r2scan+rvv10 (spin) | 500 | Ba1Mo1O3 | 13.086 | 14 | −84.78711 |  | 0.0000 |
| VASP | r2scan+rvv10 (spin) | 500 | Ba1Mo1O3 | 13.084 | 24 | −84.76940 |  | 0.0000 |
| VASP | r2scan+rvv10 (spin) | 500 | Ba1Mo1O3 | 13.084 | 23 | −84.77605 |  | 0.0000 |
| VASP | r2scan+rvv10 (spin) | 500 | Ba1Mo1O3 | 13.084 | 23 | −84.77604 |  | 0.0000 |
| VASP | r2scan+rvv10 (spin) | 500 | Ba1Mo1O3 | 13.084 | 23 | −84.77490 |  | 0.0000 |
| VASP | r2scan+rvv10 (spin) | 500 | Ba2Mo2O6 | 13.084 | 13 | −169.70686 |  | 0.0000 |
| VASP | r2scan+rvv10 (spin) | 500 | Ba2Mo2O6 | 13.084 | 13 | −169.70173 |  | 0.0000 |
| VASP | r2scan+rvv10 (spin) | 500 | Ba2Mo2O6 | 13.084 | 13 | −169.71607 |  | 0.0000 |
| VASP | r2scan+rvv10 (spin) | 500 | Ba2Mo2O6 | 13.084 | 13 | −169.71349 |  | 0.0000 |
| VASP | r2scan+rvv10 (spin) | 600 | Ba2Mo2O6 | 13.252 | 12 | −169.81773 | −0.062 | 0.0000 |
| VASP | r2scan+rvv10 (spin) | 600 | Ba2Mo2O6 | 13.252 | 48 | −169.78454 | −0.119 | 0.0000 |
| VASP | r2scan+rvv10 (spin) | 600 | Ba2Mo2O6 | 13.219 | 48 | −169.80705 | −0.060 | 0.0000 |
| VASP | r2scan+rvv10 (spin) | 500 | Mo3Li5O8 | 8.949 | 10 | −182.45321 |  | 0.0636 |
| VASP | r2scan+rvv10 (spin) | 600 | Mo3Li5O8 | 8.857 | 13 | −182.48139 | 0.193 | 0.0323 |
| VASP | r2scan+rvv10 | 500 | Mo3Li5O8 | 8.857 | 17 | −182.37918 |  | 0.1327 |
| VASP | r2scan+rvv10 (spin) | 500 | Mo3Li5O8 | 8.857 | 17 | −182.45639 |  | 0.0386 |
| VASP | r2scan+rvv10 (spin) | 500 | Mo3Li5O8 | 8.857 | 33 | −182.45613 |  | 0.0421 |
| VASP | r2scan+rvv10 (spin) | 500 | Mo6Li10O16 | 8.857 | 10 | −364.91445 |  | 0.0407 |
| VASP | r2scan+rvv10 (spin) | 600 | Mo3Li5O8 | 8.857 | 44 | −182.48238 | 0.208 | 0.0351 |
| VASP | r2scan+rvv10 (spin) | 500 | Ba5Li1Mo4O15 | 13.305 | 4 | −403.17567 |  | 0.3777 |
| VASP | r2scan+rvv10 (spin) | 600 | Ba5Li1Mo4O15 | 13.163 | 8 | −403.23848 | −0.086 | 0.0116 |
| VASP | r2scan+rvv10 | 500 | Ba5Li1Mo4O15 | 13.163 | 8 | −403.09354 |  | 0.1966 |
| VASP | r2scan+rvv10 (spin) | 500 | Ba5Li1Mo4O15 | 13.163 | 8 | −403.11120 |  | 0.1842 |
| VASP | r2scan+rvv10 (spin) | 500 | Ba5Li1Mo4O15 | 13.163 | 8 | −403.12638 |  | 0.3601 |
| VASP | r2scan+rvv10 (spin) | 500 | Ba5Li1Mo4O15 | 13.163 | 8 | −403.12640 |  | 0.3594 |
| VASP | r2scan+rvv10 (spin) | 500 | Ba5Li1Mo4O15 | 13.163 | 8 | −403.11121 |  | 0.1848 |
| VASP | r2scan+rvv10 (spin) | 600 | Ba5Li1Mo4O15 | 13.212 | 8 | −403.27346 | 0.008 | 0.0041 |
| VASP | r2scan+rvv10 (spin) | 600 | Ba5Li1Mo4O15 | 13.212 | 28 | −403.22043 | 0.288 | 0.1365 |
| VASP | r2scan+rvv10 (spin) | 500 | Ba5Li1Mo4O15 | 13.210 | 14 | −403.18251 |  | 0.2530 |
| VASP | r2scan+rvv10 (spin) | 500 | Ba5Li1Mo4O15 | 13.212 | 8 | −403.24088 |  | 0.0168 |
| VASP | r2scan+rvv10 (spin) | 500 | Ba5Li1Mo4O15 | 13.210 | 14 | −403.17055 |  | 0.2040 |
| VASP | r2scan+rvv10 (spin) | 500 | Ba16Li4Mo12O48 | 13.396 | 4 | −1272.67997 |  | 0.6364 |
| VASP | r2scan+rvv10 (spin) | 600 | Ba16Li4Mo12O48 | 13.258 | 5 | −1272.82465 | −0.033 | 0.0238 |
| VASP | r2scan+rvv10 | 500 | Ba16Li4Mo12O48 | 13.258 | 6 | −1272.56081 |  | 0.3202 |
| VASP | r2scan+rvv10 (spin) | 500 | Ba16Li4Mo12O48 | 13.258 | 6 | −1272.81308 |  | 0.2926 |
| VASP | r2scan+rvv10 (spin) | 500 | Ba16Li4Mo12O48 | 13.258 | 6 | −1272.56138 |  | 0.3823 |
| VASP | r2scan+rvv10 (spin) | 500 | Ba16Li4Mo12O48 | 13.258 | 6 | −1272.76342 |  | 0.5216 |
| VASP | r2scan+rvv10 (spin) | 500 | Ba16Li4Mo12O48 | 13.258 | 6 | −1272.76339 |  | 0.5202 |
| VASP | r2scan+rvv10 (spin) | 500 | Ba16Li4Mo12O48 | 13.258 | 6 | −1272.81308 |  | 0.2882 |
| VASP | r2scan+rvv10 (spin) | 500 | Ba16Li4Mo12O48 | 13.258 | 6 | −1272.81303 |  | 0.2924 |
| VASP | r2scan+rvv10 (spin) | 500 | Ba16Li4Mo12O48 | 13.258 | 6 | −1272.76340 |  | 0.5195 |
| VASP | r2scan+rvv10 (spin) | 600 | Ba16Li4Mo12O48 | 13.262 | 5 | −1272.93809 | −0.014 | 0.0355 |
| VASP | r2scan+rvv10 (spin) | 600 | Ba16Li4Mo12O48 | 13.262 | 18 | −1272.91220 | −0.038 | 0.0765 |
| VASP | r2scan+rvv10 (spin) | 500 | Ba3Sr1Mo4O16 | 16.220 | 10 | −367.44227 |  | 0.1132 |
| VASP | r2scan+rvv10 | 600 | Ba3Sr1Mo4O16 | 15.952 | 7 | −367.50173 | −0.049 | 0.0254 |
| VASP | r2scan+rvv10 | 600 | Ba3Sr1Mo4O16 | 15.952 | 36 | −367.50181 | −0.061 | 0.0257 |
